# More states and competing phases in DFT: Na9CaCu9Hg6Pd2Br36

DFT here is VASP in r²SCAN+rVV10.

Cu3Br4, as DFT relaxed it:
P-43m; a 5.499, b 5.499, c 5.499, α 90.0, β 90.0, γ 90.0
Cu 3d 0.000 0.000 0.500
Br 4e 0.743 0.257 0.743
Cu has 4 Br at 2.40 Å.

The relaxation of Cu3Br4 on the coarser k-mesh, printed by the script:
step  energy/eV  volume/Å³  force/(eV/Å)  pressure/GPa  cycles
   1  -86.76719    170.614        0.0245        -0.774       9
   2  -86.77827    167.224        0.0098        -0.162      12
   3   -86.7786    166.306        0.0002         -0.02      13

VASP's OSZICAR for Cu3Br4, on the final 6×6×6 k-mesh:
       N       E                     dE             d eps       ncg     rms          rms(c)
DAV:   1    -0.868729080396E+02   -0.86873E+02   -0.18137E+00  2028   0.105E+01    0.372E+00
DAV:   2    -0.868139234713E+02    0.58985E-01   -0.10137E+00  2188   0.181E+01    0.187E+00
DAV:   3    -0.867882633393E+02    0.25660E-01   -0.14316E-01  2444   0.658E+00    0.244E-01
DAV:   4    -0.867896624698E+02   -0.13991E-02   -0.16836E-02  2888   0.950E-01    0.165E-01
DAV:   5    -0.867891159388E+02    0.54653E-03   -0.18721E-03  2592   0.648E-01    0.876E-02
DAV:   6    -0.867891112368E+02    0.47020E-05   -0.38033E-04  2448   0.132E-01    0.311E-02
DAV:   7    -0.867890905642E+02    0.20673E-04   -0.12072E-04  3036   0.147E-01    0.132E-02
DAV:   8    -0.867890937894E+02   -0.32253E-05   -0.15224E-05  2012   0.274E-02    0.895E-03
DAV:   9    -0.867890952693E+02   -0.14798E-05   -0.62630E-07  1180   0.723E-03
   1 F= -.86789095E+02 E0= -.86773756E+02  d E =-.306780E-01

CuBr2, as DFT relaxed it:
C2/m; a 7.054, b 3.503, c 6.884, α 90.0, β 117.7, γ 90.0
Cu 2a 0.000 0.000 0.000
Br 4i 0.225 0.500 0.240
Cu has 4 Br at 2.42 Å.

The relaxation of CuBr2 on the coarser k-mesh, printed by the script:
step  energy/eV  volume/Å³  force/(eV/Å)  pressure/GPa  cycles
   1  -37.89546     78.397        0.0223         -0.05      18
   2   -37.8977     76.834        0.0308         0.166      14
   3   -37.9195     73.798        0.0163         0.635      13
   4  -37.92876     74.913        0.0093         0.196      14
   5   -37.9295     75.103         0.004         0.074      13
   6  -37.92965     75.636        0.0028        -0.031      13
   7  -37.92974     75.346        0.0012         0.026      13

VASP's OSZICAR for CuBr2, on the final 8×7×4 k-mesh:
       N       E                     dE             d eps       ncg     rms          rms(c)
DAV:   1     0.142006546919E+03    0.14201E+03   -0.12478E+04 13224   0.979E+02
DAV:   2    -0.314094994911E+02   -0.17342E+03   -0.15472E+03 13204   0.223E+02
DAV:   3    -0.446686634954E+02   -0.13259E+02   -0.13046E+02 15600   0.721E+01
DAV:   4    -0.450168633270E+02   -0.34820E+00   -0.34771E+00 14870   0.123E+01
DAV:   5    -0.450240073880E+02   -0.71441E-02   -0.71410E-02 15922   0.160E+00
DAV:   6    -0.450243955582E+02   -0.38817E-03   -0.38815E-03 17040   0.342E-01    0.104E+01
DAV:   7    -0.379776037732E+02    0.70468E+01   -0.11382E+01 14652   0.474E+01    0.113E+01
DAV:   8    -0.379463721177E+02    0.31232E-01   -0.56621E-01 16194   0.102E+01    0.797E+00
DAV:   9    -0.379571898742E+02   -0.10818E-01   -0.39636E-01 14378   0.971E+00    0.251E+00
DAV:  10    -0.379202743693E+02    0.36916E-01   -0.51424E-02 17564   0.626E+00    0.130E+00
DAV:  11    -0.379294515185E+02   -0.91771E-02   -0.22450E-02 16662   0.166E+00    0.624E-01
DAV:  12    -0.379300384975E+02   -0.58698E-03   -0.34231E-03 16916   0.135E+00    0.244E-01
DAV:  13    -0.379307116587E+02   -0.67316E-03   -0.11282E-03 16484   0.336E-01    0.139E-01
DAV:  14    -0.379308083526E+02   -0.96694E-04   -0.18925E-04 17324   0.289E-01    0.771E-02
DAV:  15    -0.379308591148E+02   -0.50762E-04   -0.81221E-05 16360   0.117E-01    0.181E-02
DAV:  16    -0.379308597498E+02   -0.63501E-06   -0.51056E-06 15114   0.317E-02
   1 F= -.37930860E+02 E0= -.37930860E+02  d E =-.254927E-08  mag=     1.0001

Cu13Br15, as DFT relaxed it:
Cm; a 6.813, b 3.931, c 48.656, α 90.0, β 90.0, γ 90.0
Cu 2a 0.320 0.000 0.917
Cu 2a 0.487 0.500 0.845
Cu 2a 0.315 0.000 0.723
Cu 2a 0.480 0.500 0.653
Cu 2a 0.145 0.500 0.585
Cu 2a 0.309 0.000 0.517
Cu 2a 0.475 0.500 0.450
Cu 2a 0.142 0.500 0.383
Cu 2a 0.309 0.000 0.315
Cu 2a 0.477 0.500 0.248
Cu 2a 0.145 0.500 0.180
Cu 2a 0.313 0.000 0.112
Cu 2a 0.477 0.500 0.041
Br 2a 0.483 0.500 0.995
Br 2a 0.153 0.500 0.933
Br 2a 0.320 0.000 0.866
Br 2a 0.148 0.500 0.736
Br 2a 0.485 0.500 0.799
Br 2a 0.313 0.000 0.670
Br 2a 0.309 0.000 0.468
Br 2a 0.475 0.500 0.400
Br 2a 0.478 0.500 0.602
Br 2a 0.143 0.500 0.535
Br 2a 0.143 0.500 0.333
Br 2a 0.310 0.000 0.266
Br 2a 0.146 0.500 0.131
Br 2a 0.478 0.500 0.198
Br 2a 0.312 0.000 0.063
Cu has 4 Br at 2.23–2.58 Å.

The relaxation of Cu13Br15 on the coarser k-mesh, printed by the script:
step   energy/eV  volume/Å³  force/(eV/Å)  pressure/GPa  cycles
   1  -341.52473    665.645        0.1575        -0.864      48
   2  -341.56237    652.415        0.1641        -0.171      22
   3   -341.5698    649.782        0.0448         0.111      18
   4  -341.56957    651.547        0.0341        -0.133      20

VASP's OSZICAR for Cu13Br15, on the final 10×10×1 k-mesh:
       N       E                     dE             d eps       ncg     rms          rms(c)
DAV:   1    -0.341597039301E+03   -0.34160E+03   -0.34386E-04 27032   0.324E-01    0.747E-02
DAV:   2    -0.341597652431E+03   -0.61313E-03   -0.44844E-03 22600   0.416E-01    0.260E-01
DAV:   3    -0.341596928238E+03    0.72419E-03   -0.34778E-03 25320   0.361E-01    0.421E-02
DAV:   4    -0.341597004643E+03   -0.76404E-04   -0.10336E-04 22568   0.574E-02    0.446E-02
DAV:   5    -0.341597004620E+03    0.22945E-07   -0.17984E-05 16632   0.294E-02
   1 F= -.34159700E+03 E0= -.34157050E+03  d E =-.530189E-01  mag=     1.4411

HgPd3, as DFT relaxed it:
I4/mmm; a 4.023, b 4.023, c 7.875, α 90.0, β 90.0, γ 90.0
Hg 2a 0.000 0.000 0.000
Pd 4d 0.000 0.500 0.750
Pd 2b 0.500 0.500 0.000
Hg has 12 neighbours at 2.81–2.84 Å; Pd has 12 neighbours at 2.81–2.84 Å.

The relaxation of HgPd3 on the coarser k-mesh, printed by the script:
step   energy/eV  volume/Å³  force/(eV/Å)  pressure/GPa  cycles
   1  -112.61395     64.683             0         -2.38      10
   2  -112.62402     63.685             0          0.14      12
   3  -112.62458     63.718             0         0.002      12

VASP's OSZICAR for HgPd3, on the final 9×9×9 k-mesh:
       N       E                     dE             d eps       ncg     rms          rms(c)
DAV:   1    -0.116436716833E+03   -0.11644E+03   -0.20433E+01 11944   0.628E+01    0.131E+01
DAV:   2    -0.114535660195E+03    0.19011E+01   -0.13809E+01 11832   0.745E+01    0.111E+01
DAV:   3    -0.112661914773E+03    0.18737E+01   -0.12650E+01 11820   0.336E+01    0.491E+00
DAV:   4    -0.112702882048E+03   -0.40967E-01   -0.54301E-01 11632   0.626E+00    0.411E+00
DAV:   5    -0.112666744228E+03    0.36138E-01   -0.34004E-02 12704   0.302E+00    0.337E+00
DAV:   6    -0.112647893975E+03    0.18850E-01   -0.24742E-02 14832   0.203E+00    0.187E+00
DAV:   7    -0.112645420610E+03    0.24734E-02   -0.64841E-03 14584   0.115E+00    0.136E+00
DAV:   8    -0.112644106285E+03    0.13143E-02   -0.57395E-03 11848   0.935E-01    0.671E-01
DAV:   9    -0.112644750257E+03   -0.64397E-03   -0.26893E-03 10136   0.759E-01    0.287E-01
DAV:  10    -0.112645016823E+03   -0.26657E-03   -0.12555E-03 12128   0.658E-01    0.160E-01
DAV:  11    -0.112645014837E+03    0.19860E-05   -0.31253E-04 13264   0.249E-01    0.115E-01
DAV:  12    -0.112645016879E+03   -0.20427E-05   -0.48173E-05 11200   0.786E-02    0.512E-02
DAV:  13    -0.112645019245E+03   -0.23658E-05   -0.14222E-04 11088   0.243E-01    0.486E-02
DAV:  14    -0.112645017643E+03    0.16024E-05   -0.15765E-05 11560   0.738E-02    0.286E-02
DAV:  15    -0.112645016598E+03    0.10442E-05   -0.84234E-07  4832   0.162E-02
   1 F= -.11264502E+03 E0= -.11263923E+03  d E =-.115705E-01

HgPd2, as DFT relaxed it:
Pnma; a 5.624, b 4.202, c 8.317, α 90.0, β 90.0, γ 90.0
Hg 4c 0.153 0.750 0.592
Pd 4c 0.645 0.750 0.579
Pd 4c 0.589 0.750 0.246
Hg has 12 neighbours at 2.74–3.12 Å; Pd has 12 neighbours at 2.74–2.97 Å.

The relaxation of HgPd2 on the coarser k-mesh, printed by the script:
step   energy/eV  volume/Å³  force/(eV/Å)  pressure/GPa  cycles
   1  -365.96704    200.881        0.0846        -3.001      12
   2  -366.03121    196.371         0.017         0.102      15
   3  -366.03115    196.514        0.0124         0.164      15
   4  -366.03067    196.859        0.0204        -0.151      15
   5  -366.03117    196.683        0.0044        -0.301      16
   6  -366.03145    196.538        0.0063        -0.067      16

VASP's OSZICAR for HgPd2, on the final 8×6×4 k-mesh:
       N       E                     dE             d eps       ncg     rms          rms(c)
DAV:   1    -0.366706930839E+03   -0.36671E+03   -0.41127E+00 23735   0.293E+01    0.674E+00
DAV:   2    -0.366624112270E+03    0.82819E-01   -0.57092E+00 25704   0.335E+01    0.727E+00
DAV:   3    -0.365884690116E+03    0.73942E+00   -0.12486E+00 22392   0.169E+01    0.240E+00
DAV:   4    -0.365921181397E+03   -0.36491E-01   -0.31078E-01 24095   0.346E+00    0.163E+00
DAV:   5    -0.365920691630E+03    0.48977E-03   -0.16462E-02 22496   0.983E-01    0.128E+00
DAV:   6    -0.365918108814E+03    0.25828E-02   -0.62909E-03 22895   0.743E-01    0.470E-01
DAV:   7    -0.365918195531E+03   -0.86716E-04   -0.17867E-03 22584   0.540E-01    0.356E-01
DAV:   8    -0.365918226494E+03   -0.30964E-04   -0.35614E-04 21456   0.204E-01    0.268E-01
DAV:   9    -0.365918222502E+03    0.39921E-05   -0.15957E-04 21048   0.155E-01    0.119E-01
DAV:  10    -0.365918231837E+03   -0.93347E-05   -0.49140E-05 19031   0.425E-02    0.959E-02
DAV:  11    -0.365918231763E+03    0.74244E-07   -0.20430E-06  9317   0.188E-02
   1 F= -.36591823E+03 E0= -.36590508E+03  d E =-.262973E-01

HgPd, as DFT relaxed it:
P4/mmm; a 3.014, b 3.014, c 3.793, α 90.0, β 90.0, γ 90.0
Hg 1a 0.000 0.000 0.000
Pd 1d 0.500 0.500 0.500
Hg has 12 neighbours at 2.85–3.01 Å; Pd has 12 neighbours at 2.85–3.01 Å.

The relaxation of HgPd on the coarser k-mesh, printed by the script:
step  energy/eV  volume/Å³  force/(eV/Å)  pressure/GPa  cycles
   1  -70.26546         35             0        -2.012      10
   2   -70.2724     34.449             0         0.054      12
   3  -70.27304     34.458             0         0.032      10

VASP's OSZICAR for HgPd, on the final 11×11×9 k-mesh:
       N       E                     dE             d eps       ncg     rms          rms(c)
DAV:   1    -0.702779837180E+02   -0.70278E+02   -0.38921E-01  9288   0.988E+00    0.890E-01
DAV:   2    -0.702696456203E+02    0.83381E-02   -0.49608E-02 10816   0.306E+00    0.949E-01
DAV:   3    -0.702691308917E+02    0.51473E-03   -0.40789E-03 10520   0.102E+00    0.504E-01
DAV:   4    -0.702685928371E+02    0.53805E-03   -0.92830E-04 10400   0.290E-01    0.183E-01
DAV:   5    -0.702685620963E+02    0.30741E-04   -0.12735E-04 10608   0.194E-01    0.549E-02
DAV:   6    -0.702685599223E+02    0.21740E-05   -0.88297E-06 10936   0.345E-02    0.175E-02
DAV:   7    -0.702685650316E+02   -0.51093E-05   -0.23094E-06  8440   0.188E-02    0.375E-03
DAV:   8    -0.702685657868E+02   -0.75514E-06   -0.90964E-08  5456   0.408E-03    0.240E-03
DAV:   9    -0.702685661550E+02   -0.36827E-06   -0.56804E-08  5272   0.307E-03
   1 F= -.70268566E+02 E0= -.70267672E+02  d E =-.178808E-02

HgBr, as DFT relaxed it:
I4/mmm; a 4.624, b 4.624, c 11.257, α 90.0, β 90.0, γ 90.0
Hg 4e 0.000 0.000 0.886
Br 4e 0.000 0.000 0.656
Hg has 1 Br at 2.58 Å.

The relaxation of HgBr on the coarser k-mesh, printed by the script:
step   energy/eV  volume/Å³  force/(eV/Å)  pressure/GPa  cycles
   1   -125.4514    128.206        0.0242        -0.817       9
   2  -125.46612    125.655        0.0228        -0.532       9
   3  -125.48131    118.202        0.0249          0.41       9
   4  -125.48325    120.357        0.0014         0.016      11

VASP's OSZICAR for HgBr, on the final 6×6×4 k-mesh:
       N       E                     dE             d eps       ncg     rms          rms(c)
DAV:   1    -0.125557289950E+03   -0.12556E+03   -0.10336E+00  3672   0.104E+01    0.189E+00
DAV:   2    -0.125493599710E+03    0.63690E-01   -0.12664E-01  4832   0.333E+00    0.893E-01
DAV:   3    -0.125484451261E+03    0.91484E-02   -0.61017E-02  4856   0.144E+00    0.436E-01
DAV:   4    -0.125484879612E+03   -0.42835E-03   -0.73782E-03  4120   0.758E-01    0.433E-01
DAV:   5    -0.125484967924E+03   -0.88311E-04   -0.39194E-04  4600   0.177E-01    0.290E-01
DAV:   6    -0.125484999072E+03   -0.31148E-04   -0.25302E-04  4880   0.185E-01    0.724E-02
DAV:   7    -0.125484988990E+03    0.10082E-04   -0.90210E-05  4224   0.742E-02    0.871E-02
DAV:   8    -0.125484992515E+03   -0.35251E-05   -0.85500E-06  4008   0.246E-02    0.130E-02
DAV:   9    -0.125484994907E+03   -0.23918E-05   -0.11448E-05  4904   0.454E-02    0.609E-02
DAV:  10    -0.125484991968E+03    0.29391E-05   -0.14306E-06  2632   0.217E-02    0.131E-02
DAV:  11    -0.125484991495E+03    0.47248E-06   -0.11943E-06  2392   0.772E-03
   1 F= -.12548499E+03 E0= -.12548499E+03  d E =-.507227E-25

Na2PdBr4, as DFT relaxed it:
P4/ncc (origin choice 1); a 9.999, b 9.999, c 7.791, α 90.0, β 90.0, γ 90.0
Na 8f 0.805 0.195 0.250
Pd 4c 0.000 0.500 0.066
Br 16g 0.946 0.260 0.570
Na has 6 Br at 2.91–2.94 Å; Pd has 4 Br at 2.46 Å.

The relaxation of Na2PdBr4 on the coarser k-mesh, printed by the script:
step   energy/eV  volume/Å³  force/(eV/Å)  pressure/GPa  cycles
   1  -352.51698    810.748        0.0454        -0.657      11
   2  -352.56717    794.641        0.0336        -0.328      12
   3  -352.58721    778.968        0.0072         0.061      13

VASP's OSZICAR for Na2PdBr4, on the final 3×3×3 k-mesh:
       N       E                     dE             d eps       ncg     rms          rms(c)
DAV:   1    -0.352628774159E+03   -0.35263E+03   -0.43901E+00  1996   0.965E+00    0.182E+00
DAV:   2    -0.352600132448E+03    0.28642E-01   -0.44214E-01  2936   0.497E+00    0.136E+00
DAV:   3    -0.352597693493E+03    0.24390E-02   -0.48474E-02  2832   0.157E+00    0.867E-01
DAV:   4    -0.352595126496E+03    0.25670E-02   -0.39688E-02  2680   0.101E+00    0.294E-01
DAV:   5    -0.352593700885E+03    0.14256E-02   -0.40513E-03  2720   0.520E-01    0.133E-01
DAV:   6    -0.352593432302E+03    0.26858E-03   -0.18117E-03  2728   0.205E-01    0.389E-02
DAV:   7    -0.352593245810E+03    0.18649E-03   -0.12764E-04  2752   0.762E-02    0.139E-02
DAV:   8    -0.352593220844E+03    0.24966E-04   -0.11313E-05  1368   0.151E-02    0.568E-03
DAV:   9    -0.352593140049E+03    0.80795E-04   -0.55987E-06  1280   0.196E-02    0.449E-03
DAV:  10    -0.352593151052E+03   -0.11003E-04   -0.22768E-06  1152   0.143E-02    0.125E-03
DAV:  11    -0.352593155040E+03   -0.39878E-05   -0.13568E-06  1152   0.634E-03
   1 F= -.35259316E+03 E0= -.35259316E+03  d E =-.890231E-77

Na2HgBr4, as DFT relaxed it:
Pnma; a 14.384, b 8.366, c 7.003, α 90.0, β 90.0, γ 90.0
Na 4a 0.000 0.000 0.000
Na 4c 0.731 0.250 0.997
Hg 4c 0.905 0.250 0.417
Br 4c 0.909 0.250 0.784
Br 4c 0.574 0.250 0.251
Br 8d 0.829 0.004 0.234
Na has 6 Br at 2.87–3.00 Å; Hg has 4 Br at 2.57–2.69 Å.

The relaxation of Na2HgBr4 on the coarser k-mesh, printed by the script:
step   energy/eV  volume/Å³  force/(eV/Å)  pressure/GPa  cycles
   1  -464.77409    881.511        0.1243        -0.674      11
   2  -464.83621    863.989        0.1184        -0.384      13
   3  -464.88422    850.748         0.064        -0.122      11
   4   -464.8936    842.653        0.0142         0.043      11

VASP's OSZICAR for Na2HgBr4, on the final 4×3×2 k-mesh:
       N       E                     dE             d eps       ncg     rms          rms(c)
DAV:   1    -0.464968648750E+03   -0.46497E+03   -0.42986E+00  4272   0.971E+00    0.219E+00
DAV:   2    -0.464938776138E+03    0.29873E-01   -0.29670E-01  5456   0.265E+00    0.182E+00
DAV:   3    -0.464929637458E+03    0.91387E-02   -0.24760E-02  5160   0.649E-01    0.129E+00
DAV:   4    -0.464924340265E+03    0.52972E-02   -0.24978E-02  4736   0.566E-01    0.269E-01
DAV:   5    -0.464924352170E+03   -0.11905E-04   -0.27476E-03  5520   0.229E-01    0.246E-01
DAV:   6    -0.464924025148E+03    0.32702E-03   -0.13356E-04  4936   0.486E-02    0.142E-01
DAV:   7    -0.464923749012E+03    0.27614E-03   -0.15701E-04  4728   0.469E-02    0.564E-02
DAV:   8    -0.464923655472E+03    0.93540E-04   -0.19766E-05  3352   0.230E-02    0.173E-02
DAV:   9    -0.464923650858E+03    0.46138E-05   -0.51866E-06  2504   0.108E-02
   1 F= -.46492365E+03 E0= -.46492365E+03  d E =-.105834E-13

Na2CuBr3, as DFT relaxed it:
Pnma; a 11.082, b 4.022, c 13.091, α 90.0, β 90.0, γ 90.0
Na 4c 0.752 0.750 0.988
Na 4c 0.501 0.750 0.751
Cu 4c 0.251 0.250 0.721
Br 4c 0.249 0.250 0.334
Br 4c 0.576 0.750 0.393
Br 4c 0.421 0.750 0.106
Na has 6 Br at 2.88–3.08 Å; Cu has 4 Br at 2.42–2.50 Å.

The relaxation of Na2CuBr3 on the coarser k-mesh, printed by the script:
step   energy/eV  volume/Å³  force/(eV/Å)  pressure/GPa  cycles
   1  -255.53528    611.755         0.026        -0.578      11
   2  -255.58748    599.582        0.0261        -0.269      13
   3  -255.62028    592.214        0.0312         -0.13      13
   4  -255.63509      586.4         0.028        -0.038      13
   5  -255.63727    583.473        0.0188         0.022      13

VASP's OSZICAR for Na2CuBr3, on the final 6×2×2 k-mesh:
       N       E                     dE             d eps       ncg     rms          rms(c)
DAV:   1    -0.255978633009E+03   -0.25598E+03   -0.44637E+00  4124   0.974E+00    0.437E+00
DAV:   2    -0.255861082953E+03    0.11755E+00   -0.19320E+00  5108   0.136E+01    0.234E+00
DAV:   3    -0.255832061859E+03    0.29021E-01   -0.26246E-01  5784   0.430E+00    0.476E-01
DAV:   4    -0.255829789718E+03    0.22721E-02   -0.42645E-02  6332   0.129E+00    0.275E-01
DAV:   5    -0.255828757944E+03    0.10318E-02   -0.74552E-03  5308   0.645E-01    0.112E-01
DAV:   6    -0.255828286114E+03    0.47183E-03   -0.68767E-04  5252   0.979E-02    0.589E-02
DAV:   7    -0.255827874881E+03    0.41123E-03   -0.32544E-04  6120   0.118E-01    0.116E-02
DAV:   8    -0.255827833717E+03    0.41164E-04   -0.53453E-05  4296   0.298E-02    0.124E-02
DAV:   9    -0.255827811490E+03    0.22226E-04   -0.50917E-06  2612   0.210E-02    0.242E-03
DAV:  10    -0.255827789651E+03    0.21839E-04   -0.25462E-06  2404   0.761E-03    0.176E-03
DAV:  11    -0.255827790407E+03   -0.75547E-06   -0.79665E-07  2308   0.564E-03
   1 F= -.25582779E+03 E0= -.25582779E+03  d E =-.113323E-20

Cu2HgBr4, as DFT relaxed it:
I-42m; a 5.605, b 5.605, c 11.768, α 90.0, β 90.0, γ 90.0
Cu 4d 0.000 0.500 0.750
Hg 2b 0.500 0.500 0.000
Br 8i 0.726 0.726 0.631
Cu has 4 Br at 2.43 Å; Hg has 4 Br at 2.67 Å.

The relaxation of Cu2HgBr4 on the coarser k-mesh, printed by the script:
step   energy/eV  volume/Å³  force/(eV/Å)  pressure/GPa  cycles
   1  -124.85987     191.38        0.0317        -0.688      10
   2  -124.87355    187.574        0.0249        -0.335      14
   3  -124.87891    184.023        0.0133          0.06      12
   4  -124.87915    184.875        0.0018         0.044      14

VASP's OSZICAR for Cu2HgBr4, on the final 5×5×4 k-mesh:
       N       E                     dE             d eps       ncg     rms          rms(c)
DAV:   1    -0.125339533183E+03   -0.12534E+03   -0.43973E+00  4464   0.216E+01    0.713E+00
DAV:   2    -0.125021616171E+03    0.31792E+00   -0.49378E+00  4088   0.370E+01    0.442E+00
DAV:   3    -0.124882492583E+03    0.13912E+00   -0.11416E+00  4432   0.129E+01    0.704E-01
DAV:   4    -0.124880974719E+03    0.15179E-02   -0.62157E-02  4744   0.262E+00    0.431E-01
DAV:   5    -0.124881786255E+03   -0.81154E-03   -0.74022E-03  4360   0.762E-01    0.237E-01
DAV:   6    -0.124881816487E+03   -0.30232E-04   -0.51016E-04  4744   0.257E-01    0.153E-01
DAV:   7    -0.124881849810E+03   -0.33324E-04   -0.23775E-04  3920   0.984E-02    0.257E-02
DAV:   8    -0.124881852453E+03   -0.26430E-05   -0.21828E-05  4328   0.398E-02    0.237E-02
DAV:   9    -0.124881850475E+03    0.19779E-05   -0.22089E-06  2664   0.157E-02
   1 F= -.12488185E+03 E0= -.12488185E+03  d E =-.225943E-14
